# Photoelasticity for TlF3: Yb5Tl3F24

Its self-consistent runs, the preliminary ones and those for corrections included. Energies and band edges depend on the cutoff and k-points, and different programs and functionals share no zero. A gap that is reported also takes in k-points off these meshes
| Program | Functional | Cutoff (eV) | Cell | Å³/atom | k-points | Energy (eV) | Band edges on its mesh (eV) | Pressure (GPa) | Largest force (eV/Å) |
| --- | --- | --- | --- | --- | --- | --- | --- | --- | --- |
| VASP | r2scan+rvv10 | 600 | Tl4F12 | 12.265 | 16 | −276.92635 |  | 0.037 | 0.0055 |
| Our DFT code | r2scan+rvv10 | 500 | Tl4F12 | 12.265 | 16 | −55531.96951 | 4.2655 6.2040 | −0.517 | 0.0177 |
| Our DFT code | r2scan+rvv10 | 500 | Tl4F12 | 12.211 | 16 | −55531.97087 | 4.3274 6.2823 | −0.009 | 0.0026 |
| Our DFT code | r2scan+rvv10 | 500 | Tl4F12 | 12.211 | 45 | −55531.97125 | 4.3262 6.2823 | −0.007 | 0.0026 |
| Our DFT code | r2scan+rvv10 | 500 | Tl4F12 | 12.211 | 16 | −55531.97087 | 4.3275 6.2823 |  |  |
| Our DFT code | r2scan+rvv10 | 500 | Tl4F12 | 12.211 | 24 | −55531.97116 |  |  | 0.0026 |
| Our DFT code | r2scan | 500 | Tl4F12 | 12.211 | 38 | −55548.68087 | 4.3400 6.3186 |  |  |
| Our DFT code | r2scan+rvv10 | 500 | Tl4F12 | 12.211 | 36 | −55531.97119 |  | −0.007 | 0.0026 |
| Our DFT code | r2scan+rvv10 | 500 | Tl4F12 | 12.392 | 48 | −55531.91673 |  | −1.755 | 0.1441 |
| Our DFT code | r2scan+rvv10 | 500 | Tl4F12 | 12.026 | 48 | −55531.91364 |  | 2.086 | 0.1556 |
| Our DFT code | r2scan+rvv10 | 500 | Tl4F12 | 12.392 | 42 | −55531.92525 |  | −2.338 | 0.1129 |
| Our DFT code | r2scan+rvv10 | 500 | Tl4F12 | 12.026 | 42 | −55531.92100 |  | 2.694 | 0.1489 |
| Our DFT code | r2scan+rvv10 | 500 | Tl4F12 | 12.392 | 44 | −55531.93848 |  | −1.696 | 0.1797 |
| Our DFT code | r2scan+rvv10 | 500 | Tl4F12 | 12.026 | 44 | −55531.93614 |  | 1.996 | 0.1712 |
| Our DFT code | r2scan | 500 | Tl4F12 | 12.211 | 163 | −55548.68094 | 4.3400 6.3186 |  |  |
| Our DFT code | r2scan | 500 | Tl4F12 | 12.392 | 163 | −55548.66790 | 4.1303 6.0849 |  |  |
| Our DFT code | r2scan | 500 | Tl4F12 | 12.026 | 163 | −55548.60263 | 4.5990 6.5692 |  |  |
| Our DFT code | r2scan | 500 | Tl4F12 | 12.392 | 163 | −55548.67632 | 4.1576 6.0156 |  |  |
| Our DFT code | r2scan | 500 | Tl4F12 | 12.026 | 163 | −55548.61275 | 4.5465 6.6379 |  |  |
| Our DFT code | r2scan | 500 | Tl4F12 | 12.392 | 163 | −55548.69155 | 4.1397 6.0910 |  |  |
| Our DFT code | r2scan | 500 | Tl4F12 | 12.026 | 163 | −55548.62478 | 4.5547 6.5650 |  |  |
